# Searches of neighbouring compositions: NaZn2AsSe

DFT here is VASP in r²SCAN+rVV10. “The potential” is a learned interatomic potential.

Na2Zn6As4Se, as DFT relaxed it:
R3m; a 4.112, b 4.112, c 54.038, α 90.0, β 90.0, γ 120.0
Na 3a 0.333 0.667 0.233
Na 3a 0.333 0.667 0.099
Zn 3a 0.667 0.333 0.278
Zn 3a 0.000 0.000 0.054
Zn 3a 0.000 0.000 0.313
Zn 3a 0.667 0.333 0.152
Zn 3a 0.000 0.000 0.191
Zn 3a 0.667 0.333 0.019
As 3a 0.000 0.000 0.268
As 3a 0.667 0.333 0.197
As 3a 0.667 0.333 0.064
As 3a 0.667 0.333 0.333
Se 3a 0.000 0.000 0.134
Na has 6 As/Se at 3.02–3.06 Å; Zn has 3 or 4 As/Se at 2.40–2.60 Å.

The relaxation of Na2Zn6As4Se on the coarser k-mesh, printed by the script:
step   energy/eV  volume/Å³  force/(eV/Å)  pressure/GPa  cycles
   1  -134.90076    267.274        0.1078        -0.762      12
   2  -134.90212    261.955        0.1607         0.061      15
   3  -134.90803    262.983        0.0688         0.363      13
   4  -134.90954    264.781        0.0543        -0.058      14
   5  -134.91096    263.801        0.0123         0.076      13

VASP's OSZICAR for Na2Zn6As4Se, on the final 7×7×2 k-mesh:
       N       E                     dE             d eps       ncg     rms          rms(c)
DAV:   1    -0.135138840469E+03   -0.13514E+03   -0.37655E+00  8896   0.231E+01    0.204E+00
DAV:   2    -0.135033858558E+03    0.10498E+00   -0.63754E-01  8880   0.182E+01    0.731E-01
DAV:   3    -0.135036393169E+03   -0.25346E-02   -0.97074E-02  9616   0.654E+00    0.300E-01
DAV:   4    -0.135036417961E+03   -0.24792E-04   -0.23723E-02  9080   0.459E+00    0.135E-01
DAV:   5    -0.135036444784E+03   -0.26824E-04   -0.44535E-03  9880   0.150E+00    0.797E-02
DAV:   6    -0.135036235363E+03    0.20942E-03   -0.98523E-04  9432   0.504E-01    0.353E-02
DAV:   7    -0.135036060530E+03    0.17483E-03   -0.23683E-04  8216   0.465E-01    0.102E-02
DAV:   8    -0.135036022753E+03    0.37777E-04   -0.52454E-05  7112   0.185E-01    0.548E-03
DAV:   9    -0.135036015727E+03    0.70261E-05   -0.14776E-05  5304   0.721E-02    0.307E-03
DAV:  10    -0.135036006351E+03    0.93756E-05   -0.41882E-06  4440   0.483E-02    0.151E-03
DAV:  11    -0.135036004658E+03    0.16931E-05   -0.14228E-06  3840   0.355E-02 
   1 F= -.13503600E+03 E0= -.13503600E+03  d E =-.235575E-22

Na2ZnSe2, as DFT relaxed it:
Cmc21; a 4.106, b 15.754, c 6.962, α 90.0, β 90.0, γ 90.0
Na 4a 0.000 0.537 0.735
Na 4a 0.500 0.801 0.548
Zn 4a 0.500 0.589 0.383
Se 4a 0.000 0.670 0.464
Se 4a 0.000 0.941 0.527
Na has 5 Se at 2.82–3.02 Å; Zn has 4 Se at 2.48–2.54 Å.

The relaxation of Na2ZnSe2 on the coarser k-mesh, printed by the script:
step  energy/eV  volume/Å³  force/(eV/Å)  pressure/GPa  cycles
   1  -97.86276    227.609        0.0473        -0.185      11
   2  -97.86332    223.084         0.044         0.461      13
   3  -97.86755    225.164        0.0124         0.046      11

VASP's OSZICAR for Na2ZnSe2, on the final 6×4×3 k-mesh:
       N       E                     dE             d eps       ncg     rms          rms(c)
DAV:   1    -0.979590994301E+02   -0.97959E+02   -0.16751E+00  4488   0.141E+01    0.134E+00
DAV:   2    -0.979104939258E+02    0.48606E-01   -0.32378E-01  4952   0.126E+01    0.400E-01
DAV:   3    -0.979068704672E+02    0.36235E-02   -0.19664E-02  5112   0.295E+00    0.209E-01
DAV:   4    -0.979058636653E+02    0.10068E-02   -0.75729E-03  4656   0.644E-01    0.776E-02
DAV:   5    -0.979055716070E+02    0.29206E-03   -0.64916E-04  4656   0.324E-01    0.393E-02
DAV:   6    -0.979050367752E+02    0.53483E-03   -0.21597E-04  4712   0.137E-01    0.924E-03
DAV:   7    -0.979050974252E+02   -0.60650E-04   -0.99377E-06  3512   0.308E-02    0.364E-03
DAV:   8    -0.979050729790E+02    0.24446E-04   -0.20051E-06  2456   0.276E-02    0.136E-03
DAV:   9    -0.979050813777E+02   -0.83987E-05   -0.14261E-06  2144   0.282E-02    0.907E-04
DAV:  10    -0.979050785001E+02    0.28776E-05   -0.89922E-07  2136   0.209E-02
   1 F= -.97905079E+02 E0= -.97905079E+02  d E =-.441108E-26

Na2Zn5As4, as DFT relaxed it:
R3m; a 4.130, b 4.130, c 45.261, α 90.0, β 90.0, γ 120.0
Na 3a 0.333 0.667 0.118
Na 3a 0.333 0.667 0.213
Zn 3a 0.000 0.000 0.266
Zn 3a 0.667 0.333 0.305
Zn 3a 0.667 0.333 0.018
Zn 3a 0.667 0.333 0.166
Zn 3a 0.000 0.000 0.071
As 3a 0.667 0.333 0.252
As 3a 0.000 0.000 0.329
As 3a 0.667 0.333 0.072
As 3a 0.000 0.000 0.163
Na has 6 As at 2.97–3.27 Å; Zn has 3 or 4 As at 2.39–2.82 Å.

The relaxation of Na2Zn5As4 on the coarser k-mesh, printed by the script:
step   energy/eV  volume/Å³  force/(eV/Å)  pressure/GPa  cycles
   1  -110.34821    226.345        0.0973        -0.915      11
   2  -110.35756    221.839        0.0951        -0.156      13
   3  -110.36079    222.167         0.047           0.1      12
   4  -110.36158    222.383        0.0188         0.203      12
   5  -110.36165    222.887        0.0073        -0.051      15

VASP's OSZICAR for Na2Zn5As4, on the final 7×7×2 k-mesh:
       N       E                     dE             d eps       ncg     rms          rms(c)
DAV:   1    -0.110572878700E+03   -0.11057E+03   -0.32671E+00  7848   0.312E+01    0.166E+00
DAV:   2    -0.110490807118E+03    0.82072E-01   -0.45763E-01  7904   0.234E+01    0.722E-01
DAV:   3    -0.110494506825E+03   -0.36997E-02   -0.14225E-01  8128   0.490E+00    0.297E-01
DAV:   4    -0.110495260495E+03   -0.75367E-03   -0.30570E-02  8224   0.399E+00    0.172E-01
DAV:   5    -0.110494785483E+03    0.47501E-03   -0.47071E-03  7928   0.230E+00    0.786E-02
DAV:   6    -0.110494644926E+03    0.14056E-03   -0.13785E-03  7576   0.597E-01    0.374E-02
DAV:   7    -0.110494486208E+03    0.15872E-03   -0.24035E-04  7944   0.375E-01    0.141E-02
DAV:   8    -0.110494415964E+03    0.70244E-04   -0.56703E-05  7112   0.235E-01    0.714E-03
DAV:   9    -0.110494390812E+03    0.25151E-04   -0.19296E-05  5768   0.878E-02    0.274E-03
DAV:  10    -0.110494384870E+03    0.59427E-05   -0.56115E-06  4496   0.682E-02    0.132E-03
DAV:  11    -0.110494383484E+03    0.13859E-05   -0.11804E-06  3280   0.320E-02 
   1 F= -.11049438E+03 E0= -.11049438E+03  d E =-.382076E-34

Na6ZnSe4, as DFT relaxed it:
P63mc; a 9.242, b 9.242, c 7.050, α 90.0, β 90.0, γ 120.0
Na 6c 0.851 0.703 0.542
Na 6c 0.473 0.946 0.365
Zn 2b 0.667 0.333 0.246
Se 2b 0.667 0.333 0.598
Se 6c 0.813 0.627 0.138
Na has 4 or 5 Se at 2.82–3.23 Å; Zn has 4 Se at 2.47–2.48 Å.

The relaxation of Na6ZnSe4 on the coarser k-mesh, printed by the script:
step   energy/eV  volume/Å³  force/(eV/Å)  pressure/GPa  cycles
   1  -196.17528    536.176        0.0334         -0.68      12
   2  -196.20674    525.521        0.0316        -0.122      10
   3  -196.21022    521.489         0.005         0.094      11

VASP's OSZICAR for Na6ZnSe4, on the final 4×3×3 k-mesh:
       N       E                     dE             d eps       ncg     rms          rms(c)
DAV:   1    -0.196353721220E+03   -0.19635E+03   -0.39174E+00  2640   0.121E+01    0.172E+00
DAV:   2    -0.196264168238E+03    0.89553E-01   -0.55104E-01  2730   0.979E+00    0.625E-01
DAV:   3    -0.196247789889E+03    0.16378E-01   -0.68812E-02  2925   0.298E+00    0.258E-01
DAV:   4    -0.196245582474E+03    0.22074E-02   -0.17799E-02  2715   0.779E-01    0.123E-01
DAV:   5    -0.196244380138E+03    0.12023E-02   -0.19493E-03  2820   0.333E-01    0.559E-02
DAV:   6    -0.196242835189E+03    0.15449E-02   -0.62769E-04  2775   0.179E-01    0.166E-02
DAV:   7    -0.196242924895E+03   -0.89707E-04   -0.74407E-05  2580   0.861E-02    0.753E-03
DAV:   8    -0.196242902959E+03    0.21936E-04   -0.76408E-06  1545   0.187E-02    0.345E-03
DAV:   9    -0.196242915605E+03   -0.12646E-04   -0.58478E-06  1590   0.152E-02    0.162E-03
DAV:  10    -0.196242927193E+03   -0.11588E-04   -0.16862E-06  1320   0.158E-02    0.904E-04
DAV:  11    -0.196242917401E+03    0.97916E-05   -0.58117E-07  1305   0.115E-02    0.258E-04
DAV:  12    -0.196242917357E+03    0.44221E-07   -0.28900E-07  1305   0.593E-03 
   1 F= -.19624292E+03 E0= -.19624292E+03  d E =-.711449E-23

NaZnAs, as DFT relaxed it:
P4/nmm (origin choice 1); a 4.132, b 4.132, c 6.959, α 90.0, β 90.0, γ 90.0
Na 2c 0.000 0.500 0.649
Zn 2a 0.500 0.500 0.000
As 2c 0.500 0.000 0.781
Na has 5 As at 2.99–3.06 Å; Zn has 4 As at 2.57 Å.

The relaxation of NaZnAs on the coarser k-mesh, printed by the script:
step  energy/eV  volume/Å³  force/(eV/Å)  pressure/GPa  cycles
   1  -55.24277    120.139        0.0225        -0.356      11
   2  -55.24332    117.752        0.0184         0.599      13
   3  -55.24612    118.796        0.0126         0.108      14

VASP's OSZICAR for NaZnAs, on the final 6×6×4 k-mesh:
       N       E                     dE             d eps       ncg     rms          rms(c)
DAV:   1    -0.554187079235E+02   -0.55419E+02   -0.18649E+00  4016   0.186E+01    0.152E+00
DAV:   2    -0.553659334357E+02    0.52774E-01   -0.37679E-01  3992   0.156E+01    0.470E-01
DAV:   3    -0.553654176043E+02    0.51583E-03   -0.21990E-02  4552   0.339E+00    0.247E-01
DAV:   4    -0.553647422440E+02    0.67536E-03   -0.49799E-03  3848   0.659E-01    0.753E-02
DAV:   5    -0.553645667202E+02    0.17552E-03   -0.56799E-04  4128   0.345E-01    0.395E-02
DAV:   6    -0.553643322234E+02    0.23450E-03   -0.87656E-05  4464   0.101E-01    0.132E-02
DAV:   7    -0.553642718846E+02    0.60339E-04   -0.11179E-05  3696   0.392E-02    0.454E-03
DAV:   8    -0.553642503615E+02    0.21523E-04   -0.89944E-07  2320   0.149E-02    0.101E-03
DAV:   9    -0.553642460849E+02    0.42766E-05   -0.54861E-07  2112   0.133E-02    0.484E-04
DAV:  10    -0.553642448341E+02    0.12507E-05   -0.33343E-07  2056   0.131E-02 
   1 F= -.55364245E+02 E0= -.55364245E+02  d E =-.104375E-25

Zn3As2, as DFT relaxed it:
P42/nmc (origin choice 1); a 8.400, b 8.400, c 11.356, α 90.0, β 90.0, γ 90.0
Zn 8g 0.500 0.714 0.616
Zn 8g 0.500 0.782 0.889
Zn 8g 0.500 0.753 0.140
As 4c 0.500 0.500 0.760
As 4d 0.500 0.000 0.746
As 8f 0.747 0.747 0.500
Zn has 4 As at 2.40–2.82 Å.

The relaxation of Zn3As2 on the coarser k-mesh, printed by the script:
step   energy/eV  volume/Å³  force/(eV/Å)  pressure/GPa  cycles
   1  -439.52697    812.371        0.0653        -0.842      13
   2  -439.54218    796.232        0.0602         0.458      18
   3  -439.63194    798.506        0.0387         0.476      13
   4  -439.67212      801.6        0.0535        -0.038      13
   5  -439.67626    801.252         0.022         0.019      14

VASP's OSZICAR for Zn3As2, on the final 3×3×2 k-mesh:
       N       E                     dE             d eps       ncg     rms          rms(c)
DAV:   1    -0.440904296120E+03   -0.44090E+03   -0.14520E+01  5565   0.267E+01    0.426E+00
DAV:   2    -0.440418450932E+03    0.48585E+00   -0.27066E+00  5040   0.254E+01    0.148E+00
DAV:   3    -0.440464132558E+03   -0.45682E-01   -0.76071E-01  5040   0.157E+01    0.711E-01
DAV:   4    -0.440457633032E+03    0.64995E-02   -0.11603E-01  5400   0.759E+00    0.294E-01
DAV:   5    -0.440459307829E+03   -0.16748E-02   -0.48487E-02  6075   0.223E+00    0.192E-01
DAV:   6    -0.440459741010E+03   -0.43318E-03   -0.24321E-02  5040   0.343E+00    0.131E-01
DAV:   7    -0.440459839853E+03   -0.98843E-04   -0.72479E-03  4965   0.910E-01    0.112E-01
DAV:   8    -0.440459145636E+03    0.69422E-03   -0.11291E-03  4575   0.628E-01    0.458E-02
DAV:   9    -0.440459116019E+03    0.29618E-04   -0.11695E-03  5325   0.371E-01    0.245E-02
DAV:  10    -0.440459075611E+03    0.40408E-04   -0.17834E-04  5370   0.134E-01    0.191E-02
DAV:  11    -0.440459049343E+03    0.26268E-04   -0.64937E-05  4050   0.741E-02    0.176E-02
DAV:  12    -0.440459024232E+03    0.25111E-04   -0.65317E-05  3090   0.980E-02    0.487E-03
DAV:  13    -0.440459020692E+03    0.35400E-05   -0.80806E-06  2235   0.443E-02 
   1 F= -.44045902E+03 E0= -.44045902E+03  d E =-.148534E-18

The lowest states of the two searches for Na3Zn7As3Se4, in the potential:
group  atoms  Å³/atom  meV/atom
P1        17    22.15       0.0
P1        34    21.66       0.8
Cm        17    21.61       1.2
P1        34    21.90       1.7
Cm        34    21.67       2.5
P1        17    21.45       3.9
P1        17    21.44      11.3
P1        34    21.36      11.5
P1        17    21.38      11.7
P1        17    21.34      11.8
P1        17    21.38      12.1
P1        17    21.44      12.5

The lowest of them:
P1; a 4.046, b 7.173, c 13.734, α 82.3, β 81.6, γ 73.7
Na 0.999 0.759 0.445
Na 0.741 0.398 0.318
Na 0.894 0.679 0.723
Zn 0.287 0.715 0.905
Zn 0.511 0.132 0.041
Zn 0.231 0.227 0.507
Zn 0.982 0.307 0.920
Zn 0.729 0.625 0.114
Zn 0.648 0.206 0.693
Zn 0.975 0.008 0.242
As 0.480 0.398 0.832
As 0.699 0.838 0.960
As 0.912 0.265 0.106
Se 0.264 0.003 0.662
Se 0.392 0.057 0.357
Se 0.153 0.666 0.226
Se 0.614 0.442 0.528
Na has 5 or 6 As/Se at 2.90–3.50 Å; Zn has 3 or 4 As/Se at 2.34–2.63 Å.

The lowest states of the two searches for Na3Zn5As3Se2, in the potential:
group  atoms  Å³/atom  meV/atom
P1        26    20.94       0.0
P-1       26    20.94       0.6
P1        26    21.01       0.8
P1        26    20.97       0.8
P1        26    20.76       1.6
P1        26    20.97       1.6
Cm        13    21.30      13.4
P1        26    21.30      18.6
Cm        13    21.03      24.5
P1        13    20.60      24.9
P1        26    21.28      28.0
P1        13    20.97      28.1

The lowest of them:
P1; a 7.172, b 7.292, c 10.988, α 89.8, β 71.3, γ 89.8
Na 0.519 0.250 0.171
Na 0.127 0.249 0.984
Na 0.323 0.248 0.571
Na 0.720 0.739 0.783
Na 0.743 0.246 0.768
Na 0.921 0.247 0.379
Zn 0.388 0.958 0.776
Zn 0.797 0.949 0.983
Zn 0.240 0.601 0.376
Zn 0.098 0.626 0.767
Zn 0.003 0.881 0.565
Zn 0.665 0.618 0.560
Zn 0.439 0.617 0.998
Zn 0.597 0.891 0.373
Zn 0.865 0.636 0.165
Zn 0.186 0.867 0.172
As 0.660 0.971 0.573
As 0.458 0.969 0.979
As 0.993 0.516 0.578
As 0.058 0.973 0.773
As 0.177 0.505 0.181
As 0.859 0.985 0.182
Se 0.794 0.502 0.974
Se 0.265 0.982 0.369
Se 0.406 0.490 0.775
Se 0.586 0.514 0.368
Na has 6 As/Se at 2.89–3.26 Å; Zn has 3 or 4 As/Se at 2.39–2.79 Å.

The lowest states of the two searches for Na2Zn6As4Se, in the potential:
group  atoms  Å³/atom  meV/atom
R3m       13    20.56       0.0
R3m       13    20.56       0.0
Cm        26    20.69       6.9
Cm        26    20.68       7.1
P1        26    20.66       7.1
R3m       13    20.71       8.8
R3m       13    20.71       8.8
R3m       13    20.75      11.2
R3m       13    20.75      11.2
Cm        39    20.83      11.4
Cm        13    20.79      12.0
R3m       13    20.77      13.0

The lowest of them:
R3m; a 4.128, b 4.128, c 54.344, α 90.0, β 90.0, γ 120.0
Na 3a 0.333 0.667 0.101
Na 3a 0.333 0.667 0.234
Zn 3a 0.000 0.000 0.056
Zn 3a 0.667 0.333 0.279
Zn 3a 0.667 0.333 0.020
Zn 3a 0.000 0.000 0.182
Zn 3a 0.667 0.333 0.143
Zn 3a 0.000 0.000 0.314
As 3a 0.667 0.333 0.065
As 3a 0.000 0.000 0.136
As 3a 0.000 0.000 0.269
As 3a 0.000 0.000 0.001
Se 3a 0.667 0.333 0.199
Na has 6 As/Se at 3.03–3.07 Å; Zn has 3 or 4 As/Se at 2.41–2.61 Å.

The lowest states of the two searches for Na3Zn8As5Se2, in the potential:
group  atoms  Å³/atom  meV/atom
P1        18    21.15       0.0
Cm        18    21.07       3.4
Cm        18    21.07       3.4
P1        18    21.54       4.2
P1        18    21.70       4.7
Pm        18    21.45       5.0
P1        36    20.70       6.6
Pm        18    21.45       8.1
P1        36    21.02       8.4
P1        18    20.86       9.3
Cm        18    21.01      10.4
P1        36    20.99      12.3

The lowest of them:
P1; a 4.126, b 7.255, c 13.189, α 103.7, β 95.4, γ 93.1
Na 0.699 0.764 0.533
Na 0.151 0.644 0.267
Na 0.291 0.879 0.803
Zn 0.782 0.226 0.915
Zn 0.380 0.604 0.004
Zn 0.552 0.229 0.185
Zn 0.244 0.132 0.629
Zn 0.787 0.452 0.718
Zn 0.652 0.057 0.363
Zn 0.194 0.331 0.437
Zn 0.069 0.950 0.074
As 0.170 0.980 0.444
As 0.316 0.269 0.017
As 0.769 0.117 0.727
As 0.680 0.426 0.356
As 0.600 0.875 0.162
Se 0.847 0.677 0.903
Se 0.266 0.539 0.630
Na has 5 or 6 As/Se at 2.89–3.29 Å; Zn has 3 or 4 As/Se at 2.36–2.77 Å.

The lowest states of the two searches for Na2Zn5As4, in the potential:
group  atoms  Å³/atom  meV/atom
R3m       11    20.58       0.0
R3m       11    20.57       0.0
Cm        33    20.71       1.1
Cm        22    20.63       1.2
P321      33    20.80       1.4
R32       33    20.80       1.5
R3m       11    20.68       1.5
P3        33    20.77       1.6
C2        22    20.79       4.9
Pm        22    20.73       5.1
Pm        22    20.73       5.1
Cm        11    20.75      10.8

The lowest of them:
R3m; a 4.146, b 4.146, c 45.605, α 90.0, β 90.0, γ 120.0
Na 3a 0.667 0.333 0.882
Na 3a 0.667 0.333 0.787
Zn 3a 0.000 0.000 0.734
Zn 3a 0.333 0.667 0.695
Zn 3a 0.333 0.667 0.982
Zn 3a 0.333 0.667 0.835
Zn 3a 0.000 0.000 0.930
As 3a 0.333 0.667 0.748
As 3a 0.000 0.000 0.671
As 3a 0.333 0.667 0.927
As 3a 0.000 0.000 0.837
Na has 6 As at 2.99–3.29 Å; Zn has 3 or 4 As at 2.40–2.87 Å.

The lowest states of the two searches for NaZn4As3, in the potential:
group  atoms  Å³/atom  meV/atom
C2/m      16    20.14       0.0
C2/m      16    20.14       0.0
P63mc     16    20.22       8.0
Cmc21     16    20.22       8.0
Pnma      32    20.35       9.0
Pnma      32    20.34       9.0
R3m       16    20.27       9.4
R3m       16    20.27       9.4
P1        32    20.28       9.8
Cm        48    20.34      10.5
Cm        48    20.34      10.5
Pbcn      64    20.49      11.7

The lowest of them:
C2/m; a 21.807, b 4.144, c 7.180, α 90.0, β 96.5, γ 90.0
Na 2a 0.000 0.000 0.000
Na 2d 0.000 0.500 0.500
Zn 4i 0.105 0.000 0.701
Zn 4i 0.302 0.500 0.584
Zn 4i 0.383 0.000 0.789
Zn 4i 0.204 0.500 0.885
As 4i 0.415 0.500 0.640
As 4i 0.091 0.500 0.868
As 4i 0.254 0.000 0.747
Na has 6 As at 3.01–3.12 Å; Zn has 3 or 4 As at 2.43–2.79 Å.

The lowest states of the two searches for Na4Zn3Se5, in the potential:
group  atoms  Å³/atom  meV/atom
Cm        24    22.97       0.0
Cm        12    23.36      10.2
Cm        12    23.36      10.2
P21/m     24    24.24      12.9
P1        24    23.25      14.2
Cm        24    23.53      14.5
Cm        24    23.31      15.6
Cm        12    23.65      16.9
Cm        12    23.65      16.9
C2/m      24    23.02      18.2
Cm        24    22.91      22.5
P1        24    23.14      23.0

The lowest of them:
Cm; a 38.707, b 4.066, c 7.007, α 90.0, β 90.5, γ 90.0
Na 2a 0.792 0.000 0.165
Na 2a 0.687 0.500 0.346
Na 2a 0.891 0.000 0.360
Na 2a 0.825 0.000 0.667
Na 2a 0.726 0.000 0.846
Na 2a 0.506 0.000 0.630
Na 2a 0.613 0.500 0.654
Na 2a 0.933 0.500 0.926
Zn 2a 0.845 0.500 0.021
Zn 2a 0.773 0.500 0.519
Zn 2a 0.543 0.500 0.997
Zn 2a 0.643 0.000 0.048
Zn 2a 0.576 0.000 0.288
Zn 2a 0.976 0.000 0.236
Se 2a 0.784 0.500 0.873
Se 2a 0.878 0.000 0.939
Se 2a 0.740 0.000 0.436
Se 2a 0.833 0.500 0.375
Se 2a 0.949 0.500 0.363
Se 2a 0.541 0.500 0.368
Se 2a 0.634 0.000 0.395
Se 2a 0.985 0.000 0.889
Se 2a 0.578 0.000 0.916
Se 2a 0.670 0.500 0.925
Na has 5 or 6 Se at 2.79–3.41 Å; Zn has 4 Se at 2.37–2.68 Å.

The lowest states of the two searches for Na2ZnSe2, in the potential:
group  atoms  Å³/atom  meV/atom
Cmc21     10    22.76       0.0
Cmc21     10    22.76       0.0
Pnma      20    22.84       4.1
Pnma      20    22.84       4.1
P1        20    23.31       4.6
P1        20    23.31       4.6
P21/c     20    23.64       5.4
P21/c     20    23.64       5.4
P21/c     20    23.19       5.6
P21/c     20    23.19       5.6
P21/c     20    22.95       6.3
P21/c     20    22.96       6.3

The lowest of them:
Cmc21; a 4.088, b 15.808, c 7.045, α 90.0, β 90.0, γ 90.0
Na 4a 0.000 0.541 0.735
Na 4a 0.500 0.801 0.552
Zn 4a 0.500 0.589 0.381
Se 4a 0.000 0.670 0.461
Se 4a 0.000 0.942 0.529
Na has 5 Se at 2.82–3.03 Å; Zn has 4 Se at 2.48–2.54 Å.
